# The linear electro-optic effect: Ge2Bi3Sb3F32, polymorph F2

The nominal charges in Ge2Bi3Sb3F32 are Ge +4, Bi +3, Sb +5 and F -1.

The state of this polymorph that was run is F2-1.

The modes are from r²SCAN+rVV10, and the response to a field from r²SCAN, in our DFT code.

A field changes the inverse of ε∞ by r times the field, which is the linear electro-optic effect. In a field too fast for the crystal to change its shape, r has two parts. The electrons' is −4d/n⁴ along a principal axis, from the second-harmonic tensor d that was calculated with the piezoelectricity. In pm/V, with the light's pairs xx, yy, zz, yz, xz and xy as rows and the field along x, y and z as columns, it is:

```
 0.212   0.015   0.078
 0.001   0.116  -0.050
-0.117   0.165  -0.276
 0.049  -0.048   0.172
 0.077   0.049  -0.122
 0.015   0.000   0.051
```

The ions' part comes from modes that both carry a dipole p and have a Raman tensor R. A field E moves the mode by p·E/ω², which changes ε∞ by 4πR/V times that. The dipoles and tensors are those calculated for the infrared and Raman spectra. Each mode gives the following to r₃₃, the largest entry of the whole, and to its own largest entry, in pm/V:

| cm⁻¹ | Symmetry | Size of p (e/√amu) | Size of R (Å²/√amu) | To r₃₃ | Its largest |
| --- | --- | --- | --- | --- | --- |
| 30.9 | A | 0.0801 | 0.117 | 0.2149 | 0.3966 |
| 39.9 | A | 0.0233 | 0.075 | 0.0088 | 0.0543 |
| 42.4 | A | 0.0987 | 0.127 | 0.1574 | 0.4065 |
| 49.8 | A | 0.1101 | 0.122 | -0.0580 | 0.2039 |
| 54.0 | A | 0.0530 | 0.062 | 0.0466 | 0.0656 |
| 54.9 | A | 0.0811 | 0.085 | 0.1195 | 0.1259 |
| 58.9 | A | 0.1440 | 0.139 | 0.2118 | 0.3184 |
| 64.6 | A | 0.1489 | 0.196 | 0.0539 | 0.4340 |
| 66.4 | A | 0.3477 | 0.080 | 0.4436 | 0.4436 |
| 69.7 | A | 0.1689 | 0.243 | 0.3349 | 0.5350 |
| 74.0 | A | 0.1042 | 0.142 | -0.0373 | 0.1352 |
| 74.6 | A | 0.1913 | 0.177 | -0.0589 | 0.3231 |
| 80.8 | A | 0.2349 | 0.098 | -0.0927 | 0.1639 |
| 81.9 | A | 0.2327 | 0.161 | 0.0120 | 0.2434 |
| 83.6 | A | 0.3004 | 0.124 | 0.0966 | 0.2846 |
| 89.6 | A | 0.2210 | 0.148 | 0.0008 | 0.2367 |
| 91.6 | A | 0.1357 | 0.128 | 0.0033 | 0.0896 |
| 93.6 | A | 0.1136 | 0.298 | -0.0370 | 0.2466 |
| 94.9 | A | 0.3267 | 0.260 | 0.2075 | 0.4246 |
| 99.3 | A | 0.2011 | 0.109 | -0.1038 | 0.1145 |
| 103.6 | A | 0.2029 | 0.113 | 0.0020 | 0.1008 |
| 105.6 | A | 0.3301 | 0.260 | 0.0377 | 0.4334 |
| 107.1 | A | 0.1463 | 0.144 | 0.0016 | 0.1530 |
| 112.1 | A | 0.2519 | 0.225 | -0.0455 | 0.2888 |
| 116.5 | A | 0.2328 | 0.220 | 0.0092 | 0.2973 |
| 117.2 | A | 0.1366 | 0.364 | -0.0407 | 0.2158 |
| 119.0 | A | 0.3415 | 0.137 | 0.0048 | 0.2007 |
| 124.5 | A | 0.2447 | 0.203 | 0.1714 | 0.1714 |
| 129.3 | A | 0.1209 | 0.209 | -0.0225 | 0.1016 |
| 133.8 | A | 0.4491 | 0.207 | -0.4147 | 0.4147 |
| 135.1 | A | 0.3000 | 0.208 | 0.1450 | 0.1450 |
| 138.1 | A | 0.1798 | 0.163 | 0.0310 | 0.0802 |
| 144.8 | A | 0.0853 | 0.121 | 0.0108 | 0.0200 |
| 151.5 | A | 0.3110 | 0.379 | 0.1213 | 0.3278 |
| 154.8 | A | 0.3460 | 0.143 | 0.1188 | 0.1188 |
| 162.7 | A | 0.2333 | 0.232 | -0.0054 | 0.1109 |
| 167.3 | A | 0.2599 | 0.174 | 0.0014 | 0.1193 |
| 171.1 | A | 0.2482 | 0.124 | 0.0181 | 0.0850 |
| 172.9 | A | 0.2136 | 0.279 | 0.0664 | 0.0807 |
| 178.6 | A | 0.1078 | 0.180 | 0.0124 | 0.0385 |
| 184.6 | A | 0.1697 | 0.216 | 0.0140 | 0.0716 |
| 190.1 | A | 0.0870 | 0.143 | -0.0177 | 0.0177 |
| 192.1 | A | 0.0526 | 0.185 | -0.0069 | 0.0142 |
| 195.4 | A | 0.1643 | 0.177 | -0.0060 | 0.0346 |
| 197.2 | A | 0.2242 | 0.244 | 0.0762 | 0.0762 |
| 203.1 | A | 0.0859 | 0.204 | 0.0269 | 0.0269 |
| 208.5 | A | 0.1628 | 0.076 | 0.0010 | 0.0136 |
| 211.1 | A | 0.1627 | 0.256 | 0.0230 | 0.0679 |
| 213.1 | A | 0.0721 | 0.222 | -0.0011 | 0.0134 |
| 218.3 | A | 0.2544 | 0.293 | 0.0002 | 0.0755 |
| 221.7 | A | 0.1921 | 0.199 | 0.0341 | 0.0341 |
| 226.8 | A | 0.0405 | 0.089 | -0.0007 | 0.0046 |
| 233.7 | A | 0.2846 | 0.180 | -0.0015 | 0.0510 |
| 242.6 | A | 0.1433 | 0.446 | 0.0758 | 0.0758 |
| 252.9 | A | 0.2465 | 0.335 | 0.0051 | 0.1062 |
| 256.2 | A | 0.2532 | 0.302 | -0.0237 | 0.0562 |
| 258.6 | A | 0.4936 | 0.421 | 0.0000 | 0.1557 |
| 261.3 | A | 0.3931 | 0.326 | -0.0412 | 0.1484 |
| 263.9 | A | 0.2311 | 0.554 | -0.0238 | 0.1160 |
| 266.9 | A | 0.1932 | 0.416 | -0.0452 | 0.0452 |
| 268.7 | A | 0.1940 | 0.302 | 0.0303 | 0.0338 |
| 274.2 | A | 0.3330 | 0.340 | -0.0649 | 0.0649 |
| 276.2 | A | 0.5028 | 0.287 | 0.0340 | 0.0739 |
| 280.4 | A | 0.0636 | 0.322 | -0.0006 | 0.0111 |
| 288.2 | A | 0.2716 | 0.417 | -0.0171 | 0.0712 |
| 288.7 | A | 0.1630 | 0.338 | -0.0193 | 0.0319 |
| 289.9 | A | 0.1662 | 0.356 | -0.0011 | 0.0553 |
| 292.0 | A | 0.1315 | 0.438 | -0.0014 | 0.0389 |
| 297.7 | A | 0.2350 | 0.181 | -0.0039 | 0.0275 |
| 300.6 | A | 0.1563 | 0.285 | -0.0012 | 0.0348 |
| 304.8 | A | 0.0954 | 0.267 | 0.0002 | 0.0236 |
| 306.6 | A | 0.2322 | 0.385 | -0.0257 | 0.0509 |
| 307.8 | A | 0.1695 | 0.358 | -0.0103 | 0.0218 |
| 311.0 | A | 0.4786 | 0.460 | 0.0056 | 0.1100 |
| 313.2 | A | 0.5334 | 0.733 | -0.0829 | 0.1637 |
| 318.4 | A | 0.1925 | 0.434 | -0.0115 | 0.0359 |
| 324.1 | A | 0.3735 | 0.233 | 0.0043 | 0.0686 |
| 328.8 | A | 0.2942 | 0.355 | 0.0024 | 0.0670 |
| 331.5 | A | 0.3940 | 0.718 | 0.0440 | 0.2021 |
| 338.5 | A | 0.5914 | 0.406 | 0.1317 | 0.1410 |
| 350.6 | A | 0.2506 | 0.530 | 0.0143 | 0.0492 |
| 356.2 | A | 0.2832 | 0.295 | 0.0180 | 0.0302 |
| 367.7 | A | 0.5858 | 0.397 | 0.0994 | 0.0994 |
| 368.3 | A | 0.2674 | 0.540 | -0.0029 | 0.0559 |
| 383.5 | A | 0.5462 | 1.152 | 0.1597 | 0.2058 |
| 404.9 | A | 0.5242 | 0.408 | 0.0075 | 0.0793 |
| 436.4 | A | 0.3251 | 0.767 | -0.0166 | 0.0439 |
| 451.3 | A | 0.0770 | 0.418 | 0.0080 | 0.0080 |
| 462.6 | A | 0.3934 | 0.813 | 0.0236 | 0.0920 |
| 483.9 | A | 0.3902 | 0.959 | 0.0001 | 0.1150 |
| 488.1 | A | 0.3504 | 0.744 | -0.0377 | 0.0652 |
| 503.2 | A | 0.2502 | 1.338 | 0.0002 | 0.0678 |
| 511.5 | A | 0.2691 | 1.194 | 0.0315 | 0.0702 |
| 523.1 | A | 0.4748 | 0.853 | 0.0661 | 0.0661 |
| 527.0 | A | 0.8311 | 1.062 | 0.0059 | 0.2606 |
| 533.4 | A | 0.2598 | 0.260 | -0.0055 | 0.0115 |
| 534.8 | A | 0.6378 | 0.645 | 0.0054 | 0.0759 |
| 546.2 | A | 0.7066 | 0.490 | 0.0424 | 0.0469 |
| 549.6 | A | 0.2589 | 1.068 | 0.0099 | 0.0478 |
| 559.2 | A | 0.2576 | 0.766 | -0.0356 | 0.0356 |
| 570.2 | A | 0.6152 | 0.972 | 0.0119 | 0.1301 |
| 587.6 | A | 0.4104 | 0.764 | 0.0222 | 0.0486 |
| 590.4 | A | 0.6909 | 0.708 | 0.0018 | 0.0873 |
| 601.3 | A | 0.2027 | 0.733 | -0.0225 | 0.0250 |
| 603.6 | A | 0.2509 | 1.697 | 0.0077 | 0.0697 |
| 610.6 | A | 0.6926 | 0.707 | 0.0105 | 0.1054 |
| 616.5 | A | 0.2514 | 2.060 | 0.0278 | 0.1111 |
| 620.9 | A | 0.1417 | 0.733 | 0.0145 | 0.0145 |
| 631.7 | A | 0.0654 | 4.057 | -0.0151 | 0.0352 |
| 658.2 | A | 0.5488 | 0.298 | -0.0182 | 0.0182 |
| 690.3 | A | 0.3546 | 0.745 | 0.0230 | 0.0336 |
| 692.4 | A | 0.5740 | 0.906 | -0.0447 | 0.0610 |
| 698.0 | A | 0.3914 | 1.603 | 0.0036 | 0.0679 |
| 699.8 | A | 0.3151 | 0.383 | -0.0055 | 0.0125 |
| 705.8 | A | 0.1805 | 0.666 | 0.0001 | 0.0115 |
| 712.3 | A | 0.2723 | 1.403 | 0.0326 | 0.0389 |
| 736.1 | A | 0.3316 | 1.486 | 0.0111 | 0.0666 |

Together with the electrons' part, the tensor at zero strain is:

```
 0.657  -0.505   1.417
 0.166  -0.777  -0.032
-1.130  -0.231   2.026
-0.098   0.149  -0.108
 0.835   0.195  -1.354
-0.889  -0.155   0.323
```

So r₃₃ is -0.276 from the electrons plus 2.303 from the ions, or 2.026 pm/V. The bound on d gives an error of 0.007, an error of 0.158 Å² in each atom's Raman slopes 0.344, the tests of the frequencies 0.007 and the error of ε∞ 0.000, which is 0.344 in quadrature. A slow field also strains the crystal, which adds a part that isn't included. The light's frequency is taken as zero.

The error bars are numerical, and rounded up. They leave out the functional's own error, which is usually the larger, and all effects of temperature.
